# Inelastic neutron scattering: Ga2Sb5F21, polymorph S7

The nominal charges in Ga2Sb5F21 are Ga +3, Sb +3 and F -1.

Inelastic neutron scattering of polymorph S7: peaks of a powder's coherent one-phonon spectrum at 20 K, from the learned potential's phonons, averaged over Q from 2 to 10 1/Å
A peak is a bin, 1.07 meV wide, that stands over three combined standard errors above the dip between it and any higher one. The search starts after the first bin that lies wholly above 0.1 THz, and at most the ten highest are listed.
| Energy (meV) | THz | S (fm² per meV and atom) | Standard error of S over ten batches of directions |
| --- | --- | --- | --- |
| 5.9 | 1.42 | 0.2155 | ±0.0043 |
| 16.6 | 4.01 | 0.1101 | ±0.0021 |
| 25.1 | 6.08 | 0.0739 | ±0.0009 |
| 28.3 | 6.85 | 0.0856 | ±0.0016 |
| 33.7 | 8.15 | 0.0676 | ±0.0009 |
| 40.1 | 9.70 | 0.0328 | ±0.0008 |
| 44.4 | 10.73 | 0.0166 | ±0.0008 |
| 49.7 | 12.03 | 0.0187 | ±0.0003 |
| 63.6 | 15.39 | 0.0222 | ±0.0006 |
| 66.9 | 16.16 | 0.0183 | ±0.0004 |

Limits and warnings
The bars cover the sampling alone. Incoherent scattering, absorption, scattering by several phonons and the modes' widths are left out, as is which Q and E an instrument can reach.
With the force constants interpolated between the supercell's own wave vectors, S7 has imaginary modes down to 0.44i THz, which are left out of any sum that meets them. At q = (−1/9, −1/6, −1/18) in the conventional cell's reciprocal axes, interpolation gives 0.42i THz, and a supercell that holds that wave vector gives 0.38 THz. So that mode is an artefact of the interpolation. False softness tends to overstate the atoms' thermal motion, and makes other values that hang on the lowest modes less sure.
In S7 45% of the rms force at 600 K isn't harmonic, so its values at that temperature and above are rough.
No separate long-range electric term is added to the phonons, so the splitting of longitudinal from transverse optical modes is missing at Γ and rough near it.

Wall time and hardware
The phonons, the pair distributions and the neutron spectra together, in the learned potential, for S7 (28 atoms in the cell): 34 s on one H100 and 20 CPU cores, both shared with up to five other calculations.
